# Local structure and the atoms' vibrations: Ca2Hf3Se8S24, polymorph S6

The nominal charges in Ca2Hf3Se8S24 are Ca +2, Hf +4, Se +4 and S -2.

Local structure and the atoms' vibrations of polymorph S6: near contacts, from the learned potential's harmonic phonons
| Pair | Contacts in the primitive cell | Mean length (Å) | Static variance (Å²) | Thermal σ² at 20 K (Å²) | At 300 K | Range of lengths (Å) | Range of σ² at 300 K |
| --- | --- | --- | --- | --- | --- | --- | --- |
| S–S | 12 | 2.076 | 0.0011 | 0.0022 | 0.0028 | 2.015 to 2.137 | 0.0025 to 0.0034 |
| Ca–S | 14 | 2.906 | 0.0183 | 0.0046 | 0.0128 | 2.703 to 3.143 | 0.0062 to 0.0243 |
| Se–S | 8 | 2.224 | 0.0014 | 0.0020 | 0.0030 | 2.173 to 2.288 | 0.0024 to 0.0038 |
| Hf–S | 21 | 2.595 | 0.0082 | 0.0024 | 0.0050 | 2.474 to 2.794 | 0.0033 to 0.0093 |
| Ca–Se | 1 | 3.028 | 0.0000 | 0.0040 | 0.0130 | 3.028 to 3.028 | 0.0130 to 0.0130 |
| Se–Se | 4 | 2.339 | 0.0002 | 0.0016 | 0.0031 | 2.324 to 2.364 | 0.0030 to 0.0032 |
| Hf–Se | 2 | 2.839 | 0.0021 | 0.0023 | 0.0086 | 2.793 to 2.885 | 0.0058 to 0.0114 |

The atoms' vibrations in S6, where β is the reduced partition function ratio for a nominal isotope one unit heavier than the element's mean mass
| Element | Kinetic energy at 300 K (meV) | Mean force constant (N/m) | 1000 ln β per mass unit at 300 K | At 600 K |
| --- | --- | --- | --- | --- |
| S | 44.55 | 155 | 6.75 | 1.76 |
| Ca | 41.40 | 85 | 2.47 | 0.63 |
| Se | 40.97 | 142 | 1.06 | 0.27 |
| Hf | 40.53 | 254 | 0.38 | 0.10 |

Limits and warnings
The motion is harmonic, so the peaks are symmetric. These values have no error bar of their own.
For Se in S6 47% of the rms force isn't harmonic at 600 K, so that element's motion is rough from there.
No separate long-range electric term is added to the phonons, so the splitting of longitudinal from transverse optical modes is missing at Γ and rough near it.

Wall time and hardware
The phonons, the pair distributions and the neutron spectra together, in the learned potential, for S6 (37 atoms in the cell): 40 s on one H100 and 20 CPU cores, both shared with up to five other calculations.
